# Phonons of S2 in DFT: TiSi3PbSe9

Calculated with VASP (r²SCAN+rVV10) and phonopy.

## The displacements

| Run | Atom | Displacement (Å) | Energy above the undisplaced cell (meV) | Restoring force over displacement (eV/Å²) | Electronic steps |
| --- | --- | --- | --- | --- | --- |
| 1 | Si 1 | 0.0115 −0.0163 −0.0000 | 3.04 | 13.745 | 15 |
| 2 | Si 1 | 0.0141 0.0142 0.0000 | 3.47 | 17.826 | 14 |
| 3 | Si 1 | 0.0004 0.0019 0.0199 | 3.06 | 15.626 | 14 |
| 4 | Si 5 | 0.0115 −0.0163 −0.0000 | 3.33 | 14.564 | 14 |
| 5 | Si 5 | 0.0141 0.0142 0.0000 | 2.67 | 16.317 | 15 |
| 6 | Si 5 | 0.0004 0.0019 0.0199 | 3.14 | 15.813 | 15 |
| 7 | Si 9 | 0.0115 −0.0163 −0.0000 | 3.03 | 13.847 | 14 |
| 8 | Si 9 | 0.0141 0.0142 0.0000 | 3.32 | 14.041 | 14 |
| 9 | Si 9 | 0.0004 0.0019 0.0199 | 2.56 | 15.086 | 14 |
| 10 | Ti 13 | 0.0115 −0.0163 −0.0000 | 2.77 | 9.397 | 14 |
| 11 | Ti 13 | 0.0141 0.0142 0.0000 | 2.61 | 8.873 | 13 |
| 12 | Ti 13 | 0.0004 0.0019 0.0199 | 0.45 | 7.747 | 13 |
| 13 | Se 17 | 0.0115 −0.0163 −0.0000 | 1.90 | 9.186 | 14 |
| 14 | Se 17 | 0.0141 0.0142 0.0000 | 1.09 | 6.840 | 17 |
| 15 | Se 17 | 0.0004 0.0019 0.0199 | 1.01 | 4.422 | 15 |
| 16 | Se 21 | 0.0115 −0.0163 −0.0000 | 1.58 | 6.233 | 15 |
| 17 | Se 21 | 0.0141 0.0142 0.0000 | 2.22 | 7.788 | 14 |
| 18 | Se 21 | 0.0004 0.0019 0.0199 | 0.99 | 6.181 | 15 |
| 19 | Se 23 | 0.0115 −0.0163 −0.0000 | 1.86 | 8.021 | 15 |
| 20 | Se 23 | 0.0141 0.0142 0.0000 | 1.61 | 8.737 | 15 |
| 21 | Se 23 | 0.0004 0.0019 0.0199 | 2.89 | 13.091 | 15 |
| 22 | Se 25 | 0.0115 −0.0163 −0.0000 | 2.20 | 8.794 | 15 |
| 23 | Se 25 | 0.0141 0.0142 0.0000 | 2.45 | 10.091 | 15 |
| 24 | Se 25 | 0.0004 0.0019 0.0199 | 0.42 | 6.787 | 15 |
| 25 | Se 27 | 0.0115 −0.0163 −0.0000 | 0.52 | 3.019 | 15 |
| 26 | Se 27 | 0.0141 0.0142 0.0000 | 2.57 | 10.775 | 15 |
| 27 | Se 27 | 0.0004 0.0019 0.0199 | 2.39 | 11.859 | 14 |
| 28 | Se 31 | 0.0115 −0.0163 −0.0000 | 2.09 | 8.958 | 15 |
| 29 | Se 31 | 0.0141 0.0142 0.0000 | 1.88 | 9.866 | 14 |
| 30 | Se 31 | 0.0004 0.0019 0.0199 | 1.10 | 5.995 | 15 |
| 31 | Se 35 | 0.0115 −0.0163 −0.0000 | 0.83 | 6.198 | 14 |
| 32 | Se 35 | 0.0141 0.0142 0.0000 | 3.30 | 10.177 | 14 |
| 33 | Se 35 | 0.0004 0.0019 0.0199 | 2.78 | 11.451 | 15 |
| 34 | Se 41 | 0.0115 −0.0163 −0.0000 | 0.92 | 9.894 | 15 |
| 35 | Se 41 | 0.0141 0.0142 0.0000 | 0.76 | 6.772 | 15 |
| 36 | Se 41 | 0.0004 0.0019 0.0199 | 0.34 | 5.906 | 15 |
| 37 | Se 43 | 0.0115 −0.0163 −0.0000 | 2.42 | 10.421 | 13 |
| 38 | Se 43 | 0.0141 0.0142 0.0000 | 1.30 | 5.769 | 15 |
| 39 | Se 43 | 0.0004 0.0019 0.0199 | 2.12 | 6.234 | 15 |
| 40 | Pb 53 | 0.0115 −0.0163 −0.0000 | 0.55 | 3.478 | 15 |
| 41 | Pb 53 | 0.0141 0.0142 0.0000 | 1.61 | 4.049 | 14 |
| 42 | Pb 53 | 0.0004 0.0019 0.0199 | 1.01 | 3.056 | 15 |
| 43 | Si 1 | −0.0115 0.0163 0.0000 | 2.49 | 13.873 | 14 |
| 44 | Si 1 | −0.0141 −0.0142 −0.0000 | 3.61 | 17.569 | 14 |
| 45 | Si 1 | −0.0004 −0.0019 −0.0199 | 3.08 | 15.066 | 15 |
| 46 | Si 5 | −0.0115 0.0163 0.0000 | 2.55 | 14.848 | 15 |
| 47 | Si 5 | −0.0141 −0.0142 −0.0000 | 3.84 | 16.225 | 14 |
| 48 | Si 5 | −0.0004 −0.0019 −0.0199 | 3.08 | 15.303 | 15 |
| 49 | Si 9 | −0.0115 0.0163 0.0000 | 2.44 | 13.534 | 15 |
| 50 | Si 9 | −0.0141 −0.0142 −0.0000 | 2.28 | 13.951 | 14 |
| 51 | Si 9 | −0.0004 −0.0019 −0.0199 | 3.58 | 15.615 | 14 |
| 52 | Ti 13 | −0.0115 0.0163 0.0000 | 0.98 | 9.321 | 14 |
| 53 | Ti 13 | −0.0141 −0.0142 −0.0000 | 0.85 | 8.443 | 15 |
| 54 | Ti 13 | −0.0004 −0.0019 −0.0199 | 2.63 | 7.638 | 15 |
| 55 | Se 17 | −0.0115 0.0163 0.0000 | 1.86 | 9.572 | 14 |
| 56 | Se 17 | −0.0141 −0.0142 −0.0000 | 1.57 | 6.368 | 14 |
| 57 | Se 17 | −0.0004 −0.0019 −0.0199 | 0.77 | 4.462 | 13 |
| 58 | Se 21 | −0.0115 0.0163 0.0000 | 0.94 | 6.418 | 15 |
| 59 | Se 21 | −0.0141 −0.0142 −0.0000 | 0.93 | 7.973 | 15 |
| 60 | Se 21 | −0.0004 −0.0019 −0.0199 | 1.55 | 6.484 | 14 |
| 61 | Se 23 | −0.0115 0.0163 0.0000 | 1.30 | 7.770 | 15 |
| 62 | Se 23 | −0.0141 −0.0142 −0.0000 | 1.98 | 9.178 | 15 |
| 63 | Se 23 | −0.0004 −0.0019 −0.0199 | 2.50 | 13.834 | 15 |
| 64 | Se 25 | −0.0115 0.0163 0.0000 | 1.40 | 9.160 | 14 |
| 65 | Se 25 | −0.0141 −0.0142 −0.0000 | 1.50 | 9.681 | 14 |
| 66 | Se 25 | −0.0004 −0.0019 −0.0199 | 2.30 | 6.822 | 14 |
| 67 | Se 27 | −0.0115 0.0163 0.0000 | 0.68 | 2.977 | 14 |
| 68 | Se 27 | −0.0141 −0.0142 −0.0000 | 1.88 | 11.469 | 15 |
| 69 | Se 27 | −0.0004 −0.0019 −0.0199 | 2.48 | 12.512 | 15 |
| 70 | Se 31 | −0.0115 0.0163 0.0000 | 1.42 | 8.577 | 14 |
| 71 | Se 31 | −0.0141 −0.0142 −0.0000 | 2.16 | 10.350 | 15 |
| 72 | Se 31 | −0.0004 −0.0019 −0.0199 | 1.30 | 5.994 | 14 |
| 73 | Se 35 | −0.0115 0.0163 0.0000 | 1.69 | 6.407 | 15 |
| 74 | Se 35 | −0.0141 −0.0142 −0.0000 | 0.70 | 9.816 | 15 |
| 75 | Se 35 | −0.0004 −0.0019 −0.0199 | 1.94 | 12.121 | 14 |
| 76 | Se 41 | −0.0115 0.0163 0.0000 | 2.92 | 9.298 | 15 |
| 77 | Se 41 | −0.0141 −0.0142 −0.0000 | 1.97 | 6.907 | 14 |
| 78 | Se 41 | −0.0004 −0.0019 −0.0199 | 2.03 | 5.974 | 15 |
| 79 | Se 43 | −0.0115 0.0163 0.0000 | 1.65 | 9.954 | 15 |
| 80 | Se 43 | −0.0141 −0.0142 −0.0000 | 1.06 | 6.042 | 14 |
| 81 | Se 43 | −0.0004 −0.0019 −0.0199 | 0.36 | 6.179 | 14 |
| 82 | Pb 53 | −0.0115 0.0163 0.0000 | 0.82 | 3.353 | 14 |
| 83 | Pb 53 | −0.0141 −0.0142 −0.0000 | 0.03 | 4.090 | 15 |
| 84 | Pb 53 | −0.0004 −0.0019 −0.0199 | 0.26 | 3.271 | 14 |

## The run that the report quotes

```
DAV:   9    -0.932125338792E+03   -0.16490E-03   -0.12325E-02  3264   0.533E-01    0.274E-01
DAV:  10    -0.932124278969E+03    0.10598E-02   -0.20917E-03  3472   0.327E-01    0.721E-02
DAV:  11    -0.932124309445E+03   -0.30476E-04   -0.10185E-03  3224   0.150E-01    0.381E-02
DAV:  12    -0.932124298404E+03    0.11041E-04   -0.13679E-04  3336   0.661E-02    0.133E-02
DAV:  13    -0.932124306319E+03   -0.79150E-05   -0.25121E-05  2824   0.281E-02    0.118E-02
DAV:  14    -0.932124304589E+03    0.17306E-05   -0.36823E-06  1808   0.211E-02    0.253E-03
DAV:  15    -0.932124305483E+03   -0.89431E-06   -0.24235E-06  1752   0.780E-03
   1 F= -.93212431E+03 E0= -.93212431E+03  d E =-.451555E-71
```

```
  FREE ENERGIE OF THE ION-ELECTRON SYSTEM (eV)
  ---------------------------------------------------
  free  energy   TOTEN  =      -932.12430548 eV

  energy  without entropy=     -932.12430548  energy(sigma->0) =     -932.12430548
 POSITION                                       TOTAL-FORCE (eV/Angst)
 -----------------------------------------------------------------------------------
      9.44360     -1.67166      7.60538         0.000071      0.011200      0.007742
      3.30926     -1.69061      7.60069        -0.047111     -0.001706     -0.013336
      3.16142      3.32076      9.09214         0.008024     -0.012501     -0.003093
      9.29575      3.33970      9.09683         0.006682     -0.018813      0.000163
      6.27094     -0.72506      5.81501         0.002100      0.042863     -0.321955
      7.32128      6.49916      5.81502         0.006270      0.028429     -0.005702
      6.33448      2.37608     10.90241        -0.008685     -0.031807      0.006638
      5.28373     -4.85007     10.88249        -0.009379     -0.031924      0.005610
      6.01560      4.28474     13.93061        -0.031907     -0.005037      0.028428
      4.96486     -2.94141     13.91069        -0.031909     -0.004526      0.028270
      6.58941     -2.63564      2.76691         0.027124      0.016879     -0.002561
      7.64016      4.59051      2.78683         0.033144      0.005429     -0.026690
      7.63507     -2.53973     15.90458        -0.066350      0.007241      0.058127
      8.68581      4.68642     15.92450        -0.066335      0.007348      0.058021
      4.96995      4.18883      0.79294         0.067439     -0.007272     -0.050900
      3.91920     -3.03732      0.77302         0.070885     -0.002076     -0.051439
      4.00158      1.94747      0.45192         0.008721      0.009493     -0.008561
     10.13591      1.96642      0.45661         0.008852      0.007940     -0.007715
      8.60344     -0.29837     16.24560        -0.010858     -0.008905      0.005959
      2.46911     -0.31732     16.24091        -0.010311     -0.009574      0.006488
      8.86594     -2.60398      3.04154        -0.035962     -0.006356      0.012121
      2.73160     -2.62293      3.03685        -0.039371     -0.009327      0.015368
      8.57318     -1.72279      9.71832        -0.004172      0.016338     -0.011410
      2.43885     -1.74174      9.71362         0.002936      0.019669     -0.014477
      5.96354     -4.49253      1.60142        -0.034906      0.001218      0.047377
      7.01428      2.73362      1.62134        -0.034833      0.000666      0.048059
      6.46854      6.33577      7.93440        -0.012136     -0.014954      0.002878
      5.41779     -0.89037      7.91448        -0.044384     -0.014573      0.179088
      4.03183      3.37189      6.97920         0.002876     -0.013789      0.012522
     10.16616      3.39083      6.98389         0.009117     -0.008714      0.013008
      8.48003     -0.12889      6.19858         0.012379      0.020990      0.027272
      2.34569     -0.14784      6.19389         0.000546      0.015841      0.007814
      3.73908      4.25308     13.65598         0.039848      0.007090     -0.016616
      9.87341      4.27203     13.66067         0.039888      0.007272     -0.016417
      5.85040     -2.80738      4.93441        -0.026209      0.002557      0.017221
      6.90115      4.41876      4.95433        -0.038638     -0.053217     -0.014037
      6.64148      6.14163     15.09609         0.033943     -0.001166     -0.049900
      5.59073     -1.08452     15.07618         0.033571     -0.002048     -0.048948
      6.75461      4.45648     11.76311         0.037973      0.052517      0.014330
      5.70387     -2.76967     11.74319         0.038667      0.052002      0.015347
      5.73964      1.04389      4.56992         0.082394     -0.095863      0.108955
     11.87397      1.06284      4.57462         0.062228     -0.020771      0.048301
      6.55906      6.17986      1.53526        -0.018764      0.010388     -0.045056
      5.50832     -1.04629      1.51534        -0.020494      0.007098     -0.049981
      6.04595     -4.53076     15.16226         0.018322     -0.009534      0.043490
      7.09670      2.69539     15.18218         0.018153     -0.009749      0.043474
      4.12499      1.77799     10.49894         0.006022     -0.014807     -0.005284
     10.25932      1.79694     10.50363         0.005495     -0.013438     -0.005394
      6.86538      0.60520     12.12759        -0.063376      0.020016     -0.044852
      0.73105      0.58626     12.12290        -0.063146      0.019597     -0.044861
      6.13648     -4.68668      8.76312         0.012750      0.015230     -0.004036
      7.18722      2.53947      8.78304         0.013523      0.016529     -0.003749
      9.55412      0.33193      3.17034        -0.030880     -0.029554     -0.024223
      3.41979      0.31298      3.16565        -0.015554     -0.025711     -0.009911
      3.05090      1.31717     13.52718         0.028114      0.028075      0.019937
      9.18523      1.33612     13.53187         0.027612      0.027793      0.019093
 -----------------------------------------------------------------------------------
    total drift:                                0.000053     -0.000079      0.000154
```

## Frequencies at the wave vectors that the supercell holds, in THz

(0.500, 0.500, 0.000): 0.76 0.78 0.99 1.00 1.26 1.30 1.48 1.56 1.62 1.71 1.75 1.94 1.95 2.00 2.04 2.08 2.14 2.22 2.24 2.37 2.42 2.72 2.78 2.84 2.86 2.98 3.08 3.15 3.20 3.27 3.36 3.40 3.44 3.50 3.55 3.69 3.73 3.82 3.94 3.99 4.11 4.15 4.25 4.37 4.38 4.56 4.67 4.68 4.81 4.92 4.99 5.11 5.25 5.80 5.88 6.19 6.27 6.43 6.52 6.54 6.68 6.71 7.02 7.12 8.94 9.23 10.65 10.78 11.00 11.05 11.24 11.91 11.98 12.10 12.20 12.52 12.71 12.75 13.03 13.21 14.05 14.24 14.67 14.81

Further known sources of error: the phonons' missing dipole–dipole term.
